# A search for the first reaction for S135: AgB3PbF12

Its self-consistent runs, the preliminary ones and those for corrections included. Energies and band edges depend on the cutoff and k-points, and different programs and functionals share no zero
| Program | Functional | Cutoff (eV) | Cell | Å³/atom | k-points | Energy (eV) | Pressure (GPa) | Largest force (eV/Å) |
| --- | --- | --- | --- | --- | --- | --- | --- | --- |
| VASP | r2scan+rvv10 (spin) | 500 | Ag4B4F16 | 11.825 | 10 | −209.75626 |  | 0.1112 |
| VASP | r2scan+rvv10 | 600 | Ag4B4F16 | 11.425 | 6 | −209.84286 | −0.030 | 0.0117 |
| VASP | r2scan+rvv10 | 600 | Ag4B4F16 | 11.425 | 24 | −209.84324 | −0.037 | 0.0128 |
| VASP | r2scan+rvv10 (spin) | 500 | Pb1B2F8 | 11.749 | 14 | −125.70027 |  | 0.1200 |
| VASP | r2scan+rvv10 | 600 | Pb1B2F8 | 11.451 | 12 | −125.70890 | 0.091 | 0.0337 |
| VASP | r2scan+rvv10 | 600 | Pb1B2F8 | 11.451 | 48 | −125.70893 | 0.105 | 0.0338 |
| VASP | r2scan+rvv10 (spin) | 500 | Ag1Cu9 | 12.100 | 15 | −113.24214 |  | 0.0851 |
| VASP | r2scan+rvv10 | 600 | Ag1Cu9 | 11.898 | 24 | −113.24470 | −0.037 | 0.0013 |
| VASP | r2scan+rvv10 (spin) | 500 | Ag1Cu9 | 11.898 | 48 | −113.30850 |  | 0.0134 |
| VASP | r2scan+rvv10 | 500 | Ag1Cu9 | 11.898 | 48 | −113.30852 |  | 0.0124 |
| VASP | r2scan+rvv10 | 600 | Ag1Cu9 | 11.898 | 84 | −113.27156 | −0.043 | 0.0180 |
| VASP | r2scan+rvv10 (spin) | 500 | B8F24 | 14.537 | 7 | −221.83633 |  | 0.0728 |
| VASP | r2scan+rvv10 | 600 | B8F24 | 12.452 | 6 | −222.03470 | −0.061 | 0.0359 |
| VASP | r2scan+rvv10 | 600 | B8F24 | 12.509 | 6 | −222.03778 | −0.019 | 0.0071 |
| VASP | r2scan+rvv10 | 600 | B8F24 | 12.509 | 24 | −222.03755 | −0.078 | 0.0069 |
| VASP | r2scan+rvv10 (spin) | 500 | Cu2B2F10 | 12.785 | 12 | −99.14685 |  | 0.4593 |
| VASP | r2scan+rvv10 (spin) | 600 | Cu2B2F10 | 11.643 | 8 | −99.26935 | −0.023 | 0.0262 |
| VASP | r2scan+rvv10 | 500 | Cu2B2F10 | 11.643 | 12 | −98.28420 |  | 0.4028 |
| VASP | r2scan+rvv10 (spin) | 500 | Cu2B2F10 | 11.643 | 12 | −99.32138 |  | 0.0418 |
| VASP | r2scan+rvv10 (spin) | 500 | Cu2B2F10 | 11.643 | 12 | −99.34872 |  | 0.1099 |
| VASP | r2scan+rvv10 (spin) | 500 | Cu4B4F20 | 11.643 | 8 | −198.60482 |  | 0.0708 |
| VASP | r2scan+rvv10 (spin) | 500 | Cu4B4F20 | 11.643 | 8 | −198.65976 |  | 0.1104 |
| VASP | r2scan+rvv10 (spin) | 600 | Cu2B2F10 | 11.643 | 44 | −99.29422 | −0.092 | 0.1130 |
| VASP | r2scan+rvv10 (spin) | 500 | Ag1Cu8 | 12.174 | 10 | −102.68330 |  | 0.0591 |
| VASP | r2scan+rvv10 | 600 | Ag1Cu8 | 11.894 | 15 | −102.82779 | 0.267 | 0.0096 |
| VASP | r2scan+rvv10 (spin) | 500 | Ag1Cu8 | 11.894 | 36 | −102.78184 |  | 0.0334 |
| VASP | r2scan+rvv10 | 500 | Ag1Cu8 | 11.894 | 36 | −102.78185 |  | 0.0324 |
| VASP | r2scan+rvv10 | 600 | Ag1Cu8 | 11.894 | 63 | −102.72300 | 0.095 | 0.0267 |
| VASP | r2scan+rvv10 (spin) | 500 | B8F24 | 14.555 | 10 | −221.77571 |  | 0.0867 |
| VASP | r2scan+rvv10 | 600 | B8F24 | 12.445 | 7 | −222.02333 | 0.027 | 0.0389 |
| VASP | r2scan+rvv10 | 600 | B8F24 | 12.536 | 7 | −222.02701 | −0.037 | 0.0076 |
| VASP | r2scan+rvv10 | 600 | B8F24 | 12.536 | 29 | −222.02623 | −0.051 | 0.0063 |
